# Thermoelectric transport: LiCrGaCuCl6, polymorph S5

The nominal charges in LiCrGaCuCl6 are Li +1, Cr +3, Ga +1, Cu +1 and Cl -1.

Seebeck coefficient from the bands alone at 300 K, by net doping, for S5 with a gap of 1.64 eV, in μV/K (VASP, r²SCAN+U without spin–orbit coupling; BoltzTraP2; ± is the largest change with a tenth of the k-points left out)
| State | Carriers | 10¹⁸ per cm³ | 10¹⁹ | 10²⁰ | 10¹⁹, with the rate following the density of states |
| --- | --- | --- | --- | --- | --- |
| S5 | holes (too heavy for band transport) | +618 | +420 ± 1 | +225 | +371 |
| S5 | electrons (too heavy for band transport) | −659 | −460 ± 1 | −261 | −445 |

Spins
U − J is 1.3 eV on Cr d, as fixed by matching half of HSE06's gap in this compound. The moments were started opposed, as in the lowest of the calculated orders, and the cell ended with 0.0 μB. That state is kept at every temperature.

No power factor or zT
Neither is given for holes and electrons, since their scattering wasn't calculated.
